# A shear to the peak of the stress for S46: FrMnCl3

Its self-consistent runs, the preliminary ones and those for corrections included. Energies and band edges depend on the cutoff and k-points, and different programs and functionals share no zero. A gap that is reported also takes in k-points off these meshes
| Program | Functional | Cutoff (eV) | Cell | Å³/atom | k-points | Energy (eV) | Band edges on its mesh (eV) | Pressure (GPa) | Largest force (eV/Å) |
| --- | --- | --- | --- | --- | --- | --- | --- | --- | --- |
| Our DFT code | r2scan+rvv10 (spin) | 500 | Fr4Mn4Cl12 | 28.669 | 10 | −87529.05196 | 4.7713 8.2784 | −0.316 | 0.1495 |
| Our DFT code | r2scan+rvv10 (spin) | 500 | Fr4Mn4Cl12 | 28.342 | 10 | −87529.09012 | 4.8934 8.3800 | −0.000 | 0.0007 |
| Our DFT code | r2scan+rvv10 (spin) | 500 | Fr4Mn4Cl12 | 28.342 | 38 | −87529.09020 | 4.8963 8.3585 | −0.000 | 0.0007 |
| Our DFT code | r2scan+rvv10 (spin) | 500 | Fr4Mn4Cl12 | 28.342 | 19 | −87529.08714 | 4.9091 8.3798 | 0.003 | 0.0011 |
| Our DFT code | r2scan+rvv10 (spin) | 500 | Fr4Mn4Cl12 | 28.625 | 19 | −87529.08134 | 4.8039 8.2800 | −0.176 | 0.0007 |
| Our DFT code | r2scan+rvv10 (spin) | 500 | Fr4Mn4Cl12 | 28.625 | 19 | −87529.07753 | 4.7923 8.3052 | −0.225 | 0.0011 |
| Our DFT code | r2scan+rvv10 (spin) | 500 | Fr4Mn4Cl12 | 28.625 | 19 | −87529.08145 | 4.8031 8.2805 | −0.176 | 0.0005 |
| Our DFT code | r2scan+rvv10 (spin) | 500 | Fr4Mn4Cl12 | 28.342 | 19 | −87529.08582 | 4.9133 8.3795 | 0.005 | 0.0013 |
| Our DFT code | r2scan+rvv10 (spin) | 500 | Fr4Mn4Cl12 | 28.342 | 19 | −87529.08580 | 4.9097 8.3797 | 0.005 | 0.0007 |
| Our DFT code | r2scan+rvv10 (spin) | 500 | Fr4Mn4Cl12 | 28.347 | 19 | −87529.08715 | 4.9068 8.3776 | −0.000 | 0.0009 |
| Our DFT code | r2scan+rvv10 (spin) | 500 | Fr4Mn4Cl12 | 28.364 | 19 | −87529.04271 | 4.9440 8.3736 | 0.027 | 0.0018 |
| Our DFT code | r2scan+rvv10 (spin) | 500 | Fr4Mn4Cl12 | 28.403 | 19 | −87529.04299 | 4.9278 8.3600 | 0.002 | 0.0003 |
| Our DFT code | r2scan+rvv10 (spin) | 500 | Fr4Mn4Cl12 | 28.406 | 19 | −87529.04304 | 4.9265 8.3587 | 0.000 | 0.0009 |
| Our DFT code | r2scan+rvv10 (spin) | 500 | Fr4Mn4Cl12 | 28.484 | 19 | −87528.91062 | 4.9588 8.3415 | 0.058 | 0.0028 |
| Our DFT code | r2scan+rvv10 (spin) | 500 | Fr4Mn4Cl12 | 28.564 | 19 | −87528.91121 | 4.9243 8.3130 | 0.006 | 0.0006 |
| Our DFT code | r2scan+rvv10 (spin) | 500 | Fr4Mn4Cl12 | 28.578 | 19 | −87528.91173 | 4.9196 8.3082 | −0.002 | 0.0014 |
| Our DFT code | r2scan+rvv10 (spin) | 500 | Fr4Mn4Cl12 | 28.747 | 19 | −87528.71929 | 4.9106 8.2662 | 0.028 | 0.0005 |
| Our DFT code | r2scan+rvv10 (spin) | 500 | Fr4Mn4Cl12 | 28.794 | 19 | −87528.71884 | 4.8906 8.2500 | −0.004 | 0.0002 |
| Our DFT code | r2scan+rvv10 (spin) | 500 | Fr4Mn4Cl12 | 28.788 | 19 | −87528.71894 | 4.8931 8.2520 | −0.000 | 0.0008 |
| Our DFT code | r2scan+rvv10 (spin) | 500 | Fr4Mn4Cl12 | 28.994 | 19 | −87528.48998 | 4.8541 8.2021 | 0.006 | 0.0021 |
| Our DFT code | r2scan+rvv10 (spin) | 500 | Fr4Mn4Cl12 | 29.002 | 19 | −87528.49099 | 4.8519 8.2010 | 0.001 | 0.0012 |
| Our DFT code | r2scan+rvv10 (spin) | 500 | Fr4Mn4Cl12 | 29.212 | 19 | −87528.26101 | 4.7774 8.1472 | 0.015 | 0.0003 |
| Our DFT code | r2scan+rvv10 (spin) | 500 | Fr4Mn4Cl12 | 29.237 | 19 | −87528.26511 | 4.7687 8.1441 | −0.009 | 0.0015 |
| Our DFT code | r2scan+rvv10 (spin) | 500 | Fr4Mn4Cl12 | 29.221 | 19 | −87528.26477 | 4.7747 8.1497 | 0.002 | 0.0009 |
| Our DFT code | r2scan+rvv10 (spin) | 500 | Fr4Mn4Cl12 | 28.895 | 19 | −87528.60765 | 4.8751 8.2260 | 0.001 | 0.0002 |
| Our DFT code | r2scan+rvv10 (spin) | 500 | Fr4Mn4Cl12 | 28.898 | 19 | −87528.60738 | 4.8743 8.2249 | −0.001 | 0.0013 |
| Our DFT code | r2scan+rvv10 (spin) | 500 | Fr4Mn4Cl12 | 29.111 | 19 | −87528.37537 | 4.8161 8.1763 | 0.002 | 0.0002 |
| Our DFT code | r2scan+rvv10 (spin) | 500 | Fr4Mn4Cl12 | 29.117 | 19 | −87528.37526 | 4.8140 8.1737 | −0.000 | 0.0012 |
